# Powder patterns and thermal motion: Zn4HI7, polymorph S14

DFT here is VASP in r²SCAN+rVV10.

The nominal charges in Zn4HI7 are Zn +2, H -1 and I -1.

Conventional cell of polymorph S14 at 300 K, from DFT's static cell and the learned potential's expansion by zero-point and thermal motion together
| Space group | a (Å) | b | c | α (°) | β | γ |
| --- | --- | --- | --- | --- | --- | --- |
| P1 | 5.273 | 7.538 | 22.559 | 83.2 | 83.4 | 69.7 |

Its highest X-ray peaks from 2θ = 3.1° to 70°, simulated for a wavelength of 1.5406 Å and lines 0.12° wide, each given by the reflection that adds the most at its top, and how far the learned potential's own cell would shift that
| h k l | d (Å) | 2θ (°) | Peak's height (highest = 100) | Shift in 2θ (°) |
| --- | --- | --- | --- | --- |
| 1 0 −4 | 3.557 | 25.02 | 100 | 0.06 |
| 1 −1 1 | 3.486 | 25.53 | 22 | 0.13 |
| 1 2 −1 | 3.362 | 26.49 | 62 | 0.16 |
| 0 1 −6 | 3.182 | 28.02 | 40 | 0.12 |
| 0 1 9 | 2.404 | 37.37 | 22 | 0.20 |
| 2 0 7 | 2.031 | 44.58 | 33 | 0.06 |

Mean square displacements in S14 at 300 K, in the learned potential (Å²)
| H | Zn | I |
| --- | --- | --- |
| 0.0505 | 0.0289 | 0.0295 |

Limits and warnings
Texture, absorption, anomalous scattering and diffuse scattering are left out.
With the force constants interpolated between the supercell's own wave vectors, S14 has imaginary modes down to 0.05i THz, which are left out of any sum that meets them. They may be artefacts of that interpolation.
In S14 42% of the rms force at 600 K isn't harmonic, so its values at that temperature and above are rough.
No separate long-range electric term is added to the phonons, so the splitting of longitudinal from transverse optical modes is missing at Γ and rough near it.
Ordinary hydrogen gives neutrons a large incoherent background, and the deuteride's strengths would differ.
